# More states and competing phases in DFT: Ca2Sn5I2O6

DFT here is VASP in r²SCAN+rVV10.

CaO, as DFT relaxed it:
Fm-3m; a 4.777, b 4.777, c 4.777, α 90.0, β 90.0, γ 90.0
Ca 4a 0.000 0.000 0.000
O 4b 0.500 0.000 0.000
Ca has 6 O at 2.39 Å.

The relaxation of CaO on the coarser k-mesh, printed by the script:
step  energy/eV  volume/Å³  force/(eV/Å)  pressure/GPa  cycles
   1    -24.029     27.598             0        -1.466       8
   2  -24.03056      27.25             0         0.041      10

VASP's OSZICAR for CaO, on the final 8×8×8 k-mesh:
       N       E                     dE             d eps       ncg     rms          rms(c)
DAV:   1    -0.240864513313E+02   -0.24086E+02   -0.12873E+00  2320   0.599E+00    0.151E+00
DAV:   2    -0.240338835320E+02    0.52568E-01   -0.37497E-01  2912   0.306E+00    0.105E+00
DAV:   3    -0.240309543032E+02    0.29292E-02   -0.92681E-03  2672   0.598E-01    0.353E-01
DAV:   4    -0.240305406448E+02    0.41366E-03   -0.12870E-03  2736   0.309E-01    0.766E-02
DAV:   5    -0.240305692727E+02   -0.28628E-04   -0.12691E-04  2800   0.535E-02    0.267E-02
DAV:   6    -0.240305780617E+02   -0.87890E-05   -0.19935E-05  2352   0.396E-02    0.663E-03
DAV:   7    -0.240305776642E+02    0.39751E-06   -0.89534E-07  2160   0.656E-03
   1 F= -.24030578E+02 E0= -.24030578E+02  d E =-.964138E-44

SnO, as DFT relaxed it:
P4/nmm (origin choice 1); a 3.799, b 3.799, c 4.788, α 90.0, β 90.0, γ 90.0
Sn 2c 0.000 0.500 0.240
O 2a 0.500 0.500 0.000
Sn has 4 O at 2.22 Å.

The relaxation of SnO on the coarser k-mesh, printed by the script:
step  energy/eV  volume/Å³  force/(eV/Å)  pressure/GPa  cycles
   1  -65.83382     72.066        0.0742        -1.022      11
   2  -65.84218     70.632        0.0673        -0.401      12
   3  -65.84531     68.725        0.0149         0.217      12
   4  -65.84552     69.124        0.0033             0      12

VASP's OSZICAR for SnO, on the final 6×6×5 k-mesh:
       N       E                     dE             d eps       ncg     rms          rms(c)
DAV:   1    -0.658353399204E+02   -0.65835E+02   -0.11256E+00  4432   0.157E+01    0.975E-01
DAV:   2    -0.658415171726E+02   -0.61773E-02   -0.51909E-02  4096   0.167E+00    0.661E-01
DAV:   3    -0.658473970775E+02   -0.58799E-02   -0.17472E-02  3952   0.863E-01    0.191E-01
DAV:   4    -0.658477494786E+02   -0.35240E-03   -0.22285E-03  4688   0.308E-01    0.514E-02
DAV:   5    -0.658476641203E+02    0.85358E-04   -0.14020E-04  3824   0.171E-01    0.175E-02
DAV:   6    -0.658476406910E+02    0.23429E-04   -0.19308E-05  4736   0.395E-02    0.125E-02
DAV:   7    -0.658475747186E+02    0.65972E-04   -0.21979E-05  3824   0.328E-02    0.445E-03
DAV:   8    -0.658475870645E+02   -0.12346E-04   -0.12106E-06  3472   0.985E-03    0.109E-03
DAV:   9    -0.658475858405E+02    0.12240E-05   -0.15874E-07  2640   0.535E-03    0.529E-04
DAV:  10    -0.658475859836E+02   -0.14307E-06   -0.83472E-08  2720   0.489E-03
   1 F= -.65847586E+02 E0= -.65847548E+02  d E =-.764503E-04

CaI2, as DFT relaxed it:
P-3m1; a 4.473, b 4.473, c 6.995, α 90.0, β 90.0, γ 120.0
Ca 1a 0.000 0.000 0.000
I 2d 0.333 0.667 0.253
Ca has 6 I at 3.13 Å.

The relaxation of CaI2 on the coarser k-mesh, printed by the script:
step  energy/eV  volume/Å³  force/(eV/Å)  pressure/GPa  cycles
   1  -65.90548    127.952        0.0102        -0.441       8
   2  -65.91291    125.403        0.0121          -0.3       9
   3  -65.91653    119.159        0.0239         0.129      12
   4  -65.91865     121.65        0.0053        -0.034      12
   5  -65.91879    121.193        0.0005        -0.007      10

VASP's OSZICAR for CaI2, on the final 6×6×4 k-mesh:
       N       E                     dE             d eps       ncg     rms          rms(c)
DAV:   1    -0.659217865614E+02   -0.65922E+02   -0.62369E-01  1568   0.393E+00    0.190E+00
DAV:   2    -0.659198919546E+02    0.18946E-02   -0.24715E-02  2352   0.824E-01    0.118E+00
DAV:   3    -0.659194852470E+02    0.40671E-03   -0.45904E-03  2320   0.269E-01    0.170E-01
DAV:   4    -0.659194615847E+02    0.23662E-04   -0.59705E-04  2112   0.967E-02    0.699E-02
DAV:   5    -0.659194718406E+02   -0.10256E-04   -0.64377E-05  2512   0.371E-02    0.358E-02
DAV:   6    -0.659194732821E+02   -0.14415E-05   -0.37106E-06  1952   0.920E-03    0.164E-02
DAV:   7    -0.659194735511E+02   -0.26895E-06   -0.54112E-07  1712   0.438E-03
   1 F= -.65919474E+02 E0= -.65919474E+02  d E =-.168790E-23

SnO2, as DFT relaxed it:
P42/mnm; a 4.747, b 4.747, c 3.201, α 90.0, β 90.0, γ 90.0
Sn 2a 0.500 0.500 0.500
O 4f 0.194 0.806 0.500
Sn has 6 O at 2.05–2.06 Å.

The relaxation of SnO2 on the coarser k-mesh, printed by the script:
step  energy/eV  volume/Å³  force/(eV/Å)  pressure/GPa  cycles
   1  -83.33598     72.544         0.046        -0.988       8
   2  -83.33777      72.13        0.0026         0.104       9

VASP's OSZICAR for SnO2, on the final 7×5×5 k-mesh:
       N       E                     dE             d eps       ncg     rms          rms(c)
DAV:   1    -0.833416142094E+02   -0.83342E+02   -0.18759E+00  4016   0.265E+01    0.229E+00
DAV:   2    -0.833385748555E+02    0.30394E-02   -0.94882E-02  3664   0.938E+00    0.171E+00
DAV:   3    -0.833402067335E+02   -0.16319E-02   -0.10046E-02  3616   0.102E+00    0.632E-01
DAV:   4    -0.833404469166E+02   -0.24018E-03   -0.78779E-04  3856   0.850E-01    0.641E-02
DAV:   5    -0.833404718774E+02   -0.24961E-04   -0.13515E-04  3952   0.106E-01    0.181E-02
DAV:   6    -0.833404690413E+02    0.28361E-05   -0.40207E-06  3328   0.112E-01    0.559E-03
DAV:   7    -0.833404681973E+02    0.84399E-06   -0.52064E-07  2208   0.148E-02
   1 F= -.83340468E+02 E0= -.83340468E+02  d E =-.139592E-38

Sn3I2O2, as DFT relaxed it:
Pnma; a 17.432, b 5.755, c 7.637, α 90.0, β 90.0, γ 90.0
Sn 4c 0.159 0.750 0.018
Sn 4c 0.471 0.750 0.643
Sn 4c 0.397 0.750 0.220
I 4c 0.065 0.750 0.402
I 4c 0.744 0.250 0.317
O 8d 0.072 0.999 0.918
Sn has 3 to 7 I/O at 2.16–3.76 Å.

The relaxation of Sn3I2O2 on the coarser k-mesh, printed by the script:
step   energy/eV  volume/Å³  force/(eV/Å)  pressure/GPa  cycles
   1  -560.63781    782.918        0.1334        -0.571      13
   2    -560.665    767.341        0.1341        -0.201      14
   3  -560.68978    766.166          0.02        -0.045      13

VASP's OSZICAR for Sn3I2O2, on the final 4×3×2 k-mesh:
       N       E                     dE             d eps       ncg     rms          rms(c)
DAV:   1    -0.576446734235E+03   -0.57645E+03   -0.55755E+01  7752   0.116E+02    0.209E+01
DAV:   2    -0.560573820220E+03    0.15873E+02   -0.29059E+01  7472   0.998E+01    0.642E+00
DAV:   3    -0.561010310726E+03   -0.43649E+00   -0.16965E+01  7904   0.407E+01    0.711E+00
DAV:   4    -0.560866530296E+03    0.14378E+00   -0.25513E+00  7600   0.227E+01    0.211E+00
DAV:   5    -0.560884328318E+03   -0.17798E-01   -0.37990E-01  7856   0.113E+01    0.109E+00
DAV:   6    -0.560898928824E+03   -0.14601E-01   -0.14555E-01  7784   0.749E+00    0.412E-01
DAV:   7    -0.560903206593E+03   -0.42778E-02   -0.42205E-02  7296   0.334E+00    0.397E-01
DAV:   8    -0.560903727756E+03   -0.52116E-03   -0.59233E-03  7696   0.822E-01    0.376E-01
DAV:   9    -0.560903646581E+03    0.81175E-04   -0.17376E-03  7856   0.107E+00    0.205E-01
DAV:  10    -0.560902430504E+03    0.12161E-02   -0.22889E-03  7848   0.111E+00    0.212E-01
DAV:  11    -0.560902311782E+03    0.11872E-03   -0.61848E-04  7496   0.102E+00    0.109E-01
DAV:  12    -0.560902360268E+03   -0.48487E-04   -0.90860E-05  5296   0.277E-01    0.604E-02
DAV:  13    -0.560902335472E+03    0.24796E-04   -0.38740E-05  4096   0.193E-01    0.151E-02
DAV:  14    -0.560902327138E+03    0.83341E-05   -0.63857E-05  4440   0.999E-02
   1 F= -.56090233E+03 E0= -.56090233E+03  d E =-.996302E-26

Sn3O4, as DFT relaxed it:
P42/mbc; a 8.630, b 8.630, c 6.207, α 90.0, β 90.0, γ 90.0
Sn 8h 0.164 0.853 0.500
Sn 4d 0.000 0.500 0.750
O 8h 0.874 0.400 0.500
O 8g 0.169 0.331 0.750
Sn has 3 or 6 O at 2.06–2.21 Å.

The relaxation of Sn3O4 on the coarser k-mesh, printed by the script:
step   energy/eV  volume/Å³  force/(eV/Å)  pressure/GPa  cycles
   1  -429.27865    470.128        0.0799        -1.089      13
   2  -429.30535    460.787        0.0874         0.071      12
   3  -429.31248    462.206        0.0146         0.101      17

VASP's OSZICAR for Sn3O4, on the final 4×3×3 k-mesh:
       N       E                     dE             d eps       ncg     rms          rms(c)
DAV:   1    -0.429247910724E+03   -0.42925E+03   -0.61789E+00  5440   0.311E+01    0.376E+00
DAV:   2    -0.429333093318E+03   -0.85183E-01   -0.85385E-01  5960   0.842E+00    0.255E+00
DAV:   3    -0.429377965447E+03   -0.44872E-01   -0.27955E-01  5952   0.528E+00    0.613E-01
DAV:   4    -0.429372623656E+03    0.53418E-02   -0.42859E-02  5600   0.339E+00    0.710E-01
DAV:   5    -0.429371239869E+03    0.13838E-02   -0.16952E-02  5600   0.101E+00    0.197E-01
DAV:   6    -0.429372314875E+03   -0.10750E-02   -0.33849E-03  5344   0.716E-01    0.264E-01
DAV:   7    -0.429371993142E+03    0.32173E-03   -0.44125E-04  5008   0.253E-01    0.107E-01
DAV:   8    -0.429371837754E+03    0.15539E-03   -0.65236E-05  3176   0.157E-01    0.545E-02
DAV:   9    -0.429371713761E+03    0.12399E-03   -0.94364E-05  3928   0.695E-02    0.906E-03
DAV:  10    -0.429371676434E+03    0.37327E-04   -0.46270E-06  2320   0.503E-02    0.239E-03
DAV:  11    -0.429371686937E+03   -0.10503E-04   -0.34670E-06  2232   0.413E-02    0.373E-03
DAV:  12    -0.429371676157E+03    0.10780E-04   -0.29127E-06  2112   0.281E-02    0.143E-03
DAV:  13    -0.429371670863E+03    0.52939E-05   -0.25194E-06  2104   0.327E-02
   1 F= -.42937167E+03 E0= -.42937167E+03  d E =-.421749E-19

Sn5O6, as DFT relaxed it:
P21/c; a 13.531, b 4.828, c 5.796, α 90.0, β 92.7, γ 90.0
Sn 4e 0.599 0.003 0.181
Sn 4e 0.804 0.998 0.650
Sn 2a 0.000 0.500 0.500
O 4e 0.861 0.180 0.961
O 4e 0.058 0.197 0.293
O 4e 0.456 0.319 0.628
Sn has 3 or 6 O at 2.07–2.13 Å.

The relaxation of Sn5O6 on the coarser k-mesh, printed by the script:
step   energy/eV  volume/Å³  force/(eV/Å)  pressure/GPa  cycles
   1  -346.42145    394.015         0.133        -0.483      14
   2  -346.44865    386.171        0.1348         0.015      13
   3  -346.47061    377.879        0.0751         0.365      12
   4  -346.47466    377.488        0.0187         0.092      13
   5  -346.47574     378.28        0.0136        -0.029      15

VASP's OSZICAR for Sn5O6, on the final 5×4×2 k-mesh:
       N       E                     dE             d eps       ncg     rms          rms(c)
DAV:   1    -0.347436252904E+03   -0.34744E+03   -0.12005E+01  8776   0.582E+01    0.675E+00
DAV:   2    -0.346407918263E+03    0.10283E+01   -0.30858E+00  9040   0.450E+01    0.155E+00
DAV:   3    -0.346486360857E+03   -0.78443E-01   -0.11160E+00  8928   0.882E+00    0.140E+00
DAV:   4    -0.346489792488E+03   -0.34316E-02   -0.82658E-02  9384   0.419E+00    0.137E+00
DAV:   5    -0.346495114964E+03   -0.53225E-02   -0.17329E-02  9440   0.133E+00    0.551E-01
DAV:   6    -0.346494881830E+03    0.23313E-03   -0.18011E-02  9240   0.243E+00    0.253E-01
DAV:   7    -0.346494704150E+03    0.17768E-03   -0.32723E-03  9040   0.608E-01    0.206E-01
DAV:   8    -0.346494732208E+03   -0.28058E-04   -0.30056E-04  7512   0.209E-01    0.155E-01
DAV:   9    -0.346494485831E+03    0.24638E-03   -0.36703E-04  7128   0.388E-01    0.553E-02
DAV:  10    -0.346494309876E+03    0.17596E-03   -0.13873E-04  7984   0.141E-01    0.442E-02
DAV:  11    -0.346494305014E+03    0.48613E-05   -0.84205E-06  3608   0.794E-02
   1 F= -.34649431E+03 E0= -.34649431E+03  d E =-.824992E-16

Ca2SnO4, as DFT relaxed it:
Pbam; a 5.729, b 9.663, c 3.259, α 90.0, β 90.0, γ 90.0
Ca 4h 0.070 0.318 0.500
Sn 2a 0.000 0.000 0.000
O 4g 0.136 0.806 0.000
O 4h 0.272 0.549 0.500
Ca has 7 O at 2.34–2.76 Å; Sn has 6 O at 2.03–2.14 Å.

The relaxation of Ca2SnO4 on the coarser k-mesh, printed by the script:
step   energy/eV  volume/Å³  force/(eV/Å)  pressure/GPa  cycles
   1  -180.73315    182.459        0.0617        -1.423      11
   2  -180.74327    180.417        0.0043        -0.006      11

VASP's OSZICAR for Ca2SnO4, on the final 7×4×3 k-mesh:
       N       E                     dE             d eps       ncg     rms          rms(c)
DAV:   1    -0.180715552670E+03   -0.18072E+03   -0.32438E+00  6384   0.223E+01    0.194E+00
DAV:   2    -0.180746139625E+03   -0.30587E-01   -0.50063E-01  7464   0.757E+00    0.139E+00
DAV:   3    -0.180743766764E+03    0.23729E-02   -0.40875E-02  7456   0.303E+00    0.115E+00
DAV:   4    -0.180744915508E+03   -0.11487E-02   -0.64734E-03  7376   0.121E+00    0.714E-01
DAV:   5    -0.180745020895E+03   -0.10539E-03   -0.33567E-03  7024   0.952E-01    0.284E-01
DAV:   6    -0.180745007189E+03    0.13705E-04   -0.63977E-04  7424   0.348E-01    0.767E-02
DAV:   7    -0.180745010291E+03   -0.31017E-05   -0.35826E-05  6192   0.615E-02
   1 F= -.18074501E+03 E0= -.18074501E+03  d E =-.115159E-15

Ca2Sn3O8, as DFT relaxed it:
C2/m; a 11.314, b 6.337, c 5.323, α 90.0, β 110.7, γ 90.0
Ca 4i 0.720 0.000 0.655
Sn 2c 0.000 0.000 0.500
Sn 4g 0.000 0.738 0.000
O 4i 0.891 0.500 0.057
O 4i 0.898 0.000 0.086
O 8j 0.609 0.721 0.398
Ca has 6 O at 2.30–2.48 Å; Sn has 6 O at 2.04–2.16 Å.

The relaxation of Ca2Sn3O8 on the coarser k-mesh, printed by the script:
step   energy/eV  volume/Å³  force/(eV/Å)  pressure/GPa  cycles
   1  -173.58941      180.2        0.0942        -1.092       9
   2   -173.5968    178.503        0.0072        -0.013      12

VASP's OSZICAR for Ca2Sn3O8, on the final 5×4×5 k-mesh:
       N       E                     dE             d eps       ncg     rms          rms(c)
DAV:   1    -0.173652477877E+03   -0.17365E+03   -0.37033E+00 14132   0.315E+01    0.311E+00
DAV:   2    -0.173591336678E+03    0.61141E-01   -0.54496E-01 14892   0.173E+01    0.122E+00
DAV:   3    -0.173596052784E+03   -0.47161E-02   -0.15626E-01 14892   0.532E+00    0.116E+00
DAV:   4    -0.173597215466E+03   -0.11627E-02   -0.17960E-02 14892   0.181E+00    0.122E+00
DAV:   5    -0.173598221751E+03   -0.10063E-02   -0.21288E-03 14884   0.733E-01    0.767E-01
DAV:   6    -0.173597474064E+03    0.74769E-03   -0.48432E-03 13164   0.207E+00    0.362E-01
DAV:   7    -0.173597553200E+03   -0.79136E-04   -0.90676E-04 14484   0.359E-01    0.321E-01
DAV:   8    -0.173597558437E+03   -0.52366E-05   -0.45444E-05 10652   0.141E-01    0.237E-01
DAV:   9    -0.173597579710E+03   -0.21274E-04   -0.31620E-04 13644   0.590E-01    0.171E-01
DAV:  10    -0.173597558943E+03    0.20767E-04   -0.43148E-05 10868   0.165E-01    0.100E-01
DAV:  11    -0.173597552968E+03    0.59753E-05   -0.18972E-05  9188   0.633E-02    0.707E-02
DAV:  12    -0.173597550214E+03    0.27537E-05   -0.30655E-05  9700   0.122E-01
   1 F= -.17359755E+03 E0= -.17359755E+03  d E =-.185139E-42
